# More states and competing phases in DFT: KTl2Zn12Ag6Au3F36

DFT here is VASP in r²SCAN+rVV10.

KAuF4, as DFT relaxed it:
I4/mcm; a 5.901, b 5.901, c 11.347, α 90.0, β 90.0, γ 90.0
K 4a 0.500 0.500 0.250
Au 4d 0.500 0.000 0.500
F 16l 0.166 0.334 0.119
K has 8 F at 2.65 Å; Au has 4 F at 1.93 Å.

The relaxation of KAuF4 on the coarser k-mesh, printed by the script:
step   energy/eV  volume/Å³  force/(eV/Å)  pressure/GPa  cycles
   1  -161.16944    203.911        0.0247        -0.889       9
   2  -161.18464    199.858        0.0233        -0.315      14
   3  -161.18771    197.536        0.0047          0.03      14

VASP's OSZICAR for KAuF4, on the final 5×5×4 k-mesh:
       N       E                     dE             d eps       ncg     rms          rms(c)
DAV:   1    -0.161195292402E+03   -0.16120E+03   -0.22845E+00  6734   0.191E+01    0.842E+00
DAV:   2    -0.161184741412E+03    0.10551E-01   -0.19355E-01  9222   0.643E+00    0.404E+00
DAV:   3    -0.161187329429E+03   -0.25880E-02   -0.18665E-02  8212   0.125E+00    0.154E+00
DAV:   4    -0.161187844046E+03   -0.51462E-03   -0.19260E-03  9496   0.506E-01    0.225E-01
DAV:   5    -0.161187803842E+03    0.40204E-04   -0.28758E-04  8690   0.293E-01    0.938E-02
DAV:   6    -0.161187830023E+03   -0.26182E-04   -0.97920E-05  8774   0.118E-01    0.424E-02
DAV:   7    -0.161187820424E+03    0.95993E-05   -0.11206E-05  4716   0.470E-02    0.168E-02
DAV:   8    -0.161187822203E+03   -0.17792E-05   -0.46743E-06  4180   0.245E-02
   1 F= -.16118782E+03 E0= -.16118782E+03  d E =-.760427E-12

AgAuF4, as DFT relaxed it:
I4/mcm; a 5.665, b 5.665, c 10.711, α 90.0, β 90.0, γ 90.0
Ag 4a 0.500 0.500 0.250
Au 4d 0.500 0.000 0.500
F 16l 0.673 0.827 0.372
Ag has 8 F at 2.47 Å; Au has 4 F at 1.95 Å.

The relaxation of AgAuF4 on the coarser k-mesh, printed by the script:
step   energy/eV  volume/Å³  force/(eV/Å)  pressure/GPa  cycles
   1   -174.2185    177.594        0.0651        -1.457       9
   2  -174.24573    174.065         0.068        -0.453      12
   3  -174.25085    171.463        0.0036         0.169      12
   4  -174.25116    171.887        0.0011        -0.008      17

VASP's OSZICAR for AgAuF4, on the final 5×5×5 k-mesh:
       N       E                     dE             d eps       ncg     rms          rms(c)
DAV:   1    -0.174265258338E+03   -0.17427E+03   -0.30760E+00  4028   0.178E+01    0.429E+00
DAV:   2    -0.174252311153E+03    0.12947E-01   -0.26569E-01  5536   0.683E+00    0.296E+00
DAV:   3    -0.174251278813E+03    0.10323E-02   -0.21144E-02  5416   0.151E+00    0.147E+00
DAV:   4    -0.174251515791E+03   -0.23698E-03   -0.31849E-03  5200   0.432E-01    0.158E-01
DAV:   5    -0.174251336061E+03    0.17973E-03   -0.10548E-03  5292   0.345E-01    0.398E-02
DAV:   6    -0.174251344545E+03   -0.84834E-05   -0.36797E-05  4560   0.786E-02    0.231E-02
DAV:   7    -0.174251353101E+03   -0.85567E-05   -0.60163E-06  2396   0.365E-02    0.966E-03
DAV:   8    -0.174251355480E+03   -0.23784E-05   -0.23683E-06  2160   0.222E-02
   1 F= -.17425136E+03 E0= -.17425136E+03  d E =-.734616-107

TlAuF4, as DFT relaxed it:
C2/c; a 11.625, b 4.146, c 8.434, α 90.0, β 92.8, γ 90.0
Tl 4e 0.000 0.803 0.250
Au 4d 0.750 0.250 0.000
F 8f 0.588 0.197 0.938
F 8f 0.793 0.906 0.859
Tl has 8 F at 2.78–2.90 Å; Au has 4 F at 1.94 Å.

The relaxation of TlAuF4 on the coarser k-mesh, printed by the script:
step   energy/eV  volume/Å³  force/(eV/Å)  pressure/GPa  cycles
   1  -244.87571     214.37        0.0501        -1.125       9
   2  -244.90226     210.11        0.0578        -0.651      12
   3  -244.92895    203.419        0.0437         0.052      14
   4  -244.93091    203.152        0.0262         0.149      11
   5   -244.9322    203.696        0.0192         0.036      10
   6  -244.93402    203.706        0.0276        -0.092      11
   7  -244.93321     203.02        0.0123         0.007      11

VASP's OSZICAR for TlAuF4, on the final 6×4×3 k-mesh:
       N       E                     dE             d eps       ncg     rms          rms(c)
DAV:   1    -0.244951752122E+03   -0.24495E+03   -0.27628E+00  8892   0.191E+01    0.307E+00
DAV:   2    -0.244935940563E+03    0.15812E-01   -0.22435E-01 10844   0.791E+00    0.396E+00
DAV:   3    -0.244937576386E+03   -0.16358E-02   -0.20416E-02  8724   0.105E+00    0.413E+00
DAV:   4    -0.244979778845E+03   -0.42202E-01   -0.11234E-01 10460   0.726E+00    0.204E+00
DAV:   5    -0.244942752814E+03    0.37026E-01   -0.37225E-02 10196   0.412E+00    0.889E-01
DAV:   6    -0.244937459837E+03    0.52930E-02   -0.17534E-02 10780   0.136E+00    0.561E-01
DAV:   7    -0.244937622681E+03   -0.16284E-03   -0.70259E-04  9148   0.228E-01    0.610E-01
DAV:   8    -0.244936767329E+03    0.85535E-03   -0.71286E-04 10204   0.535E-01    0.469E-01
DAV:   9    -0.244935844520E+03    0.92281E-03   -0.47754E-03 10236   0.131E+00    0.792E-02
DAV:  10    -0.244935922415E+03   -0.77895E-04   -0.75566E-04  9116   0.192E-01    0.770E-02
DAV:  11    -0.244935914330E+03    0.80844E-05   -0.26523E-05  7028   0.948E-02    0.399E-02
DAV:  12    -0.244935917544E+03   -0.32140E-05   -0.38113E-06  3508   0.503E-02
   1 F= -.24493592E+03 E0= -.24493592E+03  d E =-.611248E-54

ZnAu2F8, as DFT relaxed it:
P21/c; a 5.484, b 5.386, c 10.629, α 90.0, β 109.8, γ 90.0
Zn 2d 0.500 0.500 0.000
Au 4e 0.133 0.694 0.659
F 4e 0.436 0.582 0.804
F 4e 0.828 0.693 0.014
F 4e 0.333 0.808 0.036
F 4e 0.936 0.812 0.276
Zn has 6 F at 1.99–2.04 Å; Au has 4 F at 1.91–1.97 Å.

The relaxation of ZnAu2F8 on the coarser k-mesh, printed by the script:
step   energy/eV  volume/Å³  force/(eV/Å)  pressure/GPa  cycles
   1  -294.23371    312.708        0.0599        -1.207       9
   2  -294.27981    306.487        0.0671        -0.413      19
   3  -294.33165    301.138        0.0308        -0.638      15
   4  -294.34424    292.433        0.1179        -0.167      16
   5  -294.35832    293.862        0.0419         0.198      11
   6  -294.35637    296.554        0.0579        -0.013      13
   7  -294.36009    294.884        0.0154         0.245      12
   8  -294.36039    295.984        0.0198        -0.135      15
   9  -294.36094    295.463        0.0099        -0.085      13

VASP's OSZICAR for ZnAu2F8, on the final 4×4×3 k-mesh:
       N       E                     dE             d eps       ncg     rms          rms(c)
DAV:   1    -0.294378962170E+03   -0.29438E+03   -0.41957E+00  9448   0.207E+01    0.111E+01
DAV:   2    -0.294361942155E+03    0.17020E-01   -0.27541E-01 10384   0.712E+00    0.592E+00
DAV:   3    -0.294364498297E+03   -0.25561E-02   -0.63125E-02  9552   0.584E+00    0.145E+00
DAV:   4    -0.294364147616E+03    0.35068E-03   -0.12220E-02  9240   0.395E+00    0.234E-01
DAV:   5    -0.294364323385E+03   -0.17577E-03   -0.18859E-03 10520   0.805E-01    0.874E-02
DAV:   6    -0.294364413769E+03   -0.90383E-04   -0.56312E-04  8752   0.384E-01    0.415E-02
DAV:   7    -0.294364435967E+03   -0.22198E-04   -0.72197E-05  6680   0.313E-01    0.306E-02
DAV:   8    -0.294364437235E+03   -0.12682E-05   -0.13481E-05  4520   0.775E-02
   1 F= -.29436444E+03 E0= -.29436444E+03  d E =-.409626E-87

AuF3, as DFT relaxed it:
P6122; a 4.983, b 4.983, c 16.606, α 90.0, β 90.0, γ 120.0
Au 6b 0.766 0.531 0.750
F 12c 0.778 0.457 0.162
F 6a 0.141 0.000 0.000
Au has 4 F at 1.90–2.01 Å.

The relaxation of AuF3 on the coarser k-mesh, printed by the script:
step   energy/eV  volume/Å³  force/(eV/Å)  pressure/GPa  cycles
   1  -374.31084    374.243        0.1617        -1.473       9
   2  -374.35379    366.797         0.162        -0.895      27
   3  -374.38723    357.555         0.033        -0.266      15
   4  -374.38253    350.825         0.016         0.442      18
   5     -374.39    354.489        0.0094         0.193      13
   6  -374.39089    357.075        0.0048        -0.075      12

VASP's OSZICAR for AuF3, on the final 5×5×2 k-mesh:
       N       E                     dE             d eps       ncg     rms          rms(c)
DAV:   1    -0.374396468024E+03   -0.37440E+03   -0.48513E+00  4976   0.196E+01    0.105E+01
DAV:   2    -0.374388355869E+03    0.81122E-02   -0.26476E-01  5824   0.580E+00    0.552E+00
DAV:   3    -0.374394043701E+03   -0.56878E-02   -0.30612E-02  5824   0.156E+00    0.150E+00
DAV:   4    -0.374394602842E+03   -0.55914E-03   -0.24403E-03  5952   0.600E-01    0.183E-01
DAV:   5    -0.374394623803E+03   -0.20960E-04   -0.34525E-04  5928   0.214E-01    0.887E-02
DAV:   6    -0.374394653418E+03   -0.29616E-04   -0.13439E-04  4872   0.889E-02    0.529E-02
DAV:   7    -0.374394661176E+03   -0.77575E-05   -0.11285E-05  2240   0.642E-02    0.195E-02
DAV:   8    -0.374394663331E+03   -0.21555E-05   -0.61011E-06  2008   0.269E-02
   1 F= -.37439466E+03 E0= -.37439466E+03  d E =-.616222E-15

AuF, as DFT relaxed it:
Pnma; a 11.095, b 3.322, c 3.198, α 90.0, β 90.0, γ 90.0
Au 4c 0.923 0.750 0.875
F 4c 0.685 0.750 0.184
Au has 2 F at 2.14 Å; Au–Au contacts of 2.51 Å.

The relaxation of AuF on the coarser k-mesh, printed by the script:
step   energy/eV  volume/Å³  force/(eV/Å)  pressure/GPa  cycles
   1   -214.7757    117.617        0.4603        -2.715       9
   2  -214.78247    115.274        0.4434        -1.624      19
   3  -214.84732     116.58        0.0767        -1.214      12
   4  -214.87262    117.938        0.1401        -0.112      12
   5  -214.87227    117.635        0.0485        -0.134      11
   6  -214.87592    117.924        0.0393         0.339      11
   7  -214.87622    117.899        0.0082         0.037      12

VASP's OSZICAR for AuF, on the final 10×10×3 k-mesh:
       N       E                     dE             d eps       ncg     rms          rms(c)
DAV:   1    -0.214892570530E+03   -0.21489E+03   -0.24357E+00 15760   0.189E+01    0.780E+00
DAV:   2    -0.214877889065E+03    0.14681E-01   -0.98592E-02 18528   0.429E+00    0.487E+00
DAV:   3    -0.214878404652E+03   -0.51559E-03   -0.29902E-02 18152   0.233E+00    0.689E-01
DAV:   4    -0.214877390386E+03    0.10143E-02   -0.28520E-03 18232   0.823E-01    0.300E-01
DAV:   5    -0.214877313225E+03    0.77161E-04   -0.66504E-04 18976   0.293E-01    0.626E-02
DAV:   6    -0.214877333025E+03   -0.19801E-04   -0.31293E-05 16024   0.117E-01    0.184E-02
DAV:   7    -0.214877337143E+03   -0.41172E-05   -0.31353E-06  7596   0.406E-02    0.415E-03
DAV:   8    -0.214877338183E+03   -0.10403E-05   -0.15228E-06  6968   0.239E-02
   1 F= -.21487734E+03 E0= -.21487613E+03  d E =-.241591E-02

AgF, as DFT relaxed it:
Fm-3m; a 4.890, b 4.890, c 4.890, α 90.0, β 90.0, γ 90.0
Ag 4a 0.000 0.000 0.000
F 4b 0.500 0.000 0.000
Ag has 6 F at 2.44 Å.

The relaxation of AgF on the coarser k-mesh, printed by the script:
step  energy/eV  volume/Å³  force/(eV/Å)  pressure/GPa  cycles
   1   -23.8529     29.816             0        -1.659       8
   2  -23.85615     29.224             0        -0.167      10

VASP's OSZICAR for AgF, on the final 12×12×12 k-mesh:
       N       E                     dE             d eps       ncg     rms          rms(c)
DAV:   1    -0.238880862688E+02   -0.23888E+02   -0.51286E-01  6432   0.917E+00    0.120E+00
DAV:   2    -0.238573841175E+02    0.30702E-01   -0.55463E-02  7304   0.399E+00    0.412E-01
DAV:   3    -0.238563108480E+02    0.10733E-02   -0.35569E-03  7184   0.628E-01    0.208E-01
DAV:   4    -0.238559164564E+02    0.39439E-03   -0.57290E-04  6240   0.372E-01    0.251E-02
DAV:   5    -0.238559010167E+02    0.15440E-04   -0.53557E-05  7888   0.996E-02    0.113E-02
DAV:   6    -0.238559060415E+02   -0.50248E-05   -0.36608E-06  6032   0.136E-02    0.397E-03
DAV:   7    -0.238559067433E+02   -0.70181E-06   -0.23761E-07  4096   0.707E-03    0.425E-04
DAV:   8    -0.238559067535E+02   -0.10178E-07   -0.10538E-07  3720   0.374E-03
   1 F= -.23855907E+02 E0= -.23855525E+02  d E =-.763883E-03

TlZnF3, as DFT relaxed it:
Pm-3m; a 4.102, b 4.102, c 4.102, α 90.0, β 90.0, γ 90.0
Tl 1a 0.000 0.000 0.000
Zn 1b 0.500 0.500 0.500
F 3c 0.500 0.000 0.500
Tl has 12 F at 2.90 Å; Zn has 6 F at 2.05 Å.

The relaxation of TlZnF3 on the coarser k-mesh, printed by the script:
step  energy/eV  volume/Å³  force/(eV/Å)  pressure/GPa  cycles
   1   -81.3992     69.748             0        -0.931       9
   2  -81.40161     69.043             0         0.021      12

VASP's OSZICAR for TlZnF3, on the final 6×6×6 k-mesh:
       N       E                     dE             d eps       ncg     rms          rms(c)
DAV:   1    -0.814396581997E+02   -0.81440E+02   -0.75231E-01  3008   0.191E+01    0.124E+00
DAV:   2    -0.814029942471E+02    0.36664E-01   -0.15445E-01  3056   0.110E+01    0.281E-01
DAV:   3    -0.814025597483E+02    0.43450E-03   -0.48101E-03  3072   0.804E-01    0.168E-01
DAV:   4    -0.814021716184E+02    0.38813E-03   -0.47340E-04  3200   0.503E-01    0.317E-02
DAV:   5    -0.814021355523E+02    0.36066E-04   -0.71533E-05  3120   0.171E-01    0.157E-02
DAV:   6    -0.814021169449E+02    0.18607E-04   -0.81771E-06  3152   0.609E-02    0.476E-03
DAV:   7    -0.814021180551E+02   -0.11102E-05   -0.20248E-06  2336   0.437E-02
   1 F= -.81402118E+02 E0= -.81402118E+02  d E =-.906824-108

Tl2F5, as DFT relaxed it:
P63mc; a 8.111, b 8.111, c 13.228, α 90.0, β 90.0, γ 120.0
Tl 6c 0.348 0.174 0.226
Tl 6c 0.011 0.506 0.486
Tl 2b 0.333 0.667 0.232
Tl 2a 0.000 0.000 0.473
F 6c 0.362 0.181 0.049
F 2b 0.333 0.667 0.439
F 2b 0.333 0.667 0.782
F 6c 0.560 0.780 0.026
F 6c 0.775 0.888 0.188
F 12d 0.664 0.996 0.355
F 6c 0.962 0.481 0.161
Tl has 8 to 16 F at 2.19–3.26 Å.

The relaxation of Tl2F5 on the coarser k-mesh, printed by the script:
step    energy/eV  volume/Å³  force/(eV/Å)  pressure/GPa  cycles
   1  -1069.54492    764.489         0.207        -1.174       8
   2  -1069.62147    753.595        0.0261         0.033      11

VASP's OSZICAR for Tl2F5, on the final 4×4×2 k-mesh:
       N       E                     dE             d eps       ncg     rms          rms(c)
DAV:   1    -0.106969627843E+04   -0.10697E+04   -0.87142E+00  6990   0.172E+01    0.268E+00
DAV:   2    -0.106961493257E+04    0.81346E-01   -0.83713E-01  9120   0.479E+00    0.140E+00
DAV:   3    -0.106961377099E+04    0.11616E-02   -0.96717E-02  8850   0.157E+00    0.723E-01
DAV:   4    -0.106961568958E+04   -0.19186E-02   -0.20350E-02  7635   0.111E+00    0.233E-01
DAV:   5    -0.106961468186E+04    0.10077E-02   -0.34615E-03 10020   0.438E-01    0.689E-02
DAV:   6    -0.106961472103E+04   -0.39174E-04   -0.90391E-04  9735   0.145E-01    0.295E-02
DAV:   7    -0.106961472938E+04   -0.83494E-05   -0.42495E-05  4395   0.579E-02
   1 F= -.10696147E+04 E0= -.10696147E+04  d E =-.945854E-23

Tl3F5, as DFT relaxed it:
Pnma; a 11.037, b 7.379, c 6.713, α 90.0, β 90.0, γ 90.0
Tl 4c 0.502 0.250 0.559
Tl 8d 0.670 0.498 0.038
F 4c 0.664 0.250 0.381
F 4c 0.813 0.250 0.853
F 4c 0.017 0.250 0.616
F 8d 0.930 0.038 0.154
Tl has 7 or 8 F at 2.14–2.98 Å.

The relaxation of Tl3F5 on the coarser k-mesh, printed by the script:
step   energy/eV  volume/Å³  force/(eV/Å)  pressure/GPa  cycles
   1   -752.2105    557.238        0.0653        -0.756       9
   2   -752.2361    546.163        0.0708         0.188      11
   3  -752.24874    546.717        0.0161         0.078      11

VASP's OSZICAR for Tl3F5, on the final 4×3×2 k-mesh:
       N       E                     dE             d eps       ncg     rms          rms(c)
DAV:   1    -0.752336751812E+03   -0.75234E+03   -0.48375E+00  6522   0.167E+01    0.183E+00
DAV:   2    -0.752292440721E+03    0.44311E-01   -0.53968E-01  7832   0.524E+00    0.963E-01
DAV:   3    -0.752291459782E+03    0.98094E-03   -0.62584E-02  7720   0.171E+00    0.535E-01
DAV:   4    -0.752292865363E+03   -0.14056E-02   -0.14182E-02  7216   0.110E+00    0.208E-01
DAV:   5    -0.752292087636E+03    0.77773E-03   -0.27529E-03  8672   0.434E-01    0.614E-02
DAV:   6    -0.752292114511E+03   -0.26875E-04   -0.79514E-04  8160   0.153E-01    0.273E-02
DAV:   7    -0.752292116533E+03   -0.20218E-05   -0.42997E-05  4624   0.647E-02
   1 F= -.75229212E+03 E0= -.75229212E+03  d E =-.257690E-18

K2TlF5, as DFT relaxed it:
Pnma; a 10.453, b 7.249, c 6.474, α 90.0, β 90.0, γ 90.0
K 8d 0.169 0.506 0.450
Tl 4c 0.497 0.250 0.434
F 4c 0.489 0.250 0.097
F 8d 0.426 0.960 0.338
F 4c 0.197 0.250 0.157
F 4c 0.327 0.250 0.621
K has 8 F at 2.61–2.79 Å; Tl has 7 F at 2.14–2.31 Å.

The relaxation of K2TlF5 on the coarser k-mesh, printed by the script:
step   energy/eV  volume/Å³  force/(eV/Å)  pressure/GPa  cycles
   1  -416.09399    502.843        0.0588        -0.944       9
   2  -416.13079    492.848        0.0561        -0.118      13
   3  -416.13821    490.554        0.0061         0.061      10

VASP's OSZICAR for K2TlF5, on the final 4×3×3 k-mesh:
       N       E                     dE             d eps       ncg     rms          rms(c)
DAV:   1    -0.416140121771E+03   -0.41614E+03   -0.57184E+00  5648   0.185E+01    0.209E+00
DAV:   2    -0.416133007793E+03    0.71140E-02   -0.47162E-01  6248   0.641E+00    0.161E+00
DAV:   3    -0.416140609778E+03   -0.76020E-02   -0.91302E-02  6992   0.138E+00    0.968E-01
DAV:   4    -0.416140750236E+03   -0.14046E-03   -0.13750E-02  7440   0.716E-01    0.278E-01
DAV:   5    -0.416140667697E+03    0.82539E-04   -0.17098E-03  6888   0.392E-01    0.133E-01
DAV:   6    -0.416140710274E+03   -0.42577E-04   -0.10740E-03  7352   0.199E-01    0.112E-01
DAV:   7    -0.416140695018E+03    0.15256E-04   -0.21912E-04  6368   0.138E-01    0.229E-02
DAV:   8    -0.416140690069E+03    0.49490E-05   -0.10764E-05  3416   0.352E-02
   1 F= -.41614069E+03 E0= -.41614069E+03  d E =-.162577E-26

Tl4Zn3F10, as DFT relaxed it:
I4/mmm; a 4.091, b 4.091, c 30.219, α 90.0, β 90.0, γ 90.0
Tl 4e 0.000 0.000 0.568
Tl 4e 0.500 0.500 0.796
Zn 4e 0.500 0.500 0.636
Zn 2a 0.000 0.000 0.000
F 8g 0.500 0.000 0.636
F 4e 0.500 0.500 0.568
F 4e 0.500 0.500 0.702
F 4c 0.000 0.500 0.000
Tl has 9 or 12 F at 2.84–2.91 Å; Zn has 6 F at 1.99–2.06 Å.

The relaxation of Tl4Zn3F10 on the coarser k-mesh, printed by the script:
step   energy/eV  volume/Å³  force/(eV/Å)  pressure/GPa  cycles
   1  -303.39052    256.971         0.129        -1.117       9
   2  -303.40374    251.865        0.1114         0.258      13
   3   -303.4069    252.901        0.0102         0.007      15

VASP's OSZICAR for Tl4Zn3F10, on the final 6×6×2 k-mesh:
       N       E                     dE             d eps       ncg     rms          rms(c)
DAV:   1    -0.303529396947E+03   -0.30353E+03   -0.51151E+00  6872   0.430E+01    0.264E+00
DAV:   2    -0.303403029644E+03    0.12637E+00   -0.71688E-01  6656   0.319E+01    0.645E-01
DAV:   3    -0.303410762789E+03   -0.77331E-02   -0.12276E-01  7192   0.271E+00    0.309E-01
DAV:   4    -0.303408866294E+03    0.18965E-02   -0.85649E-03  7896   0.368E+00    0.188E-01
DAV:   5    -0.303408483129E+03    0.38316E-03   -0.38994E-03  7288   0.617E-01    0.724E-02
DAV:   6    -0.303408404741E+03    0.78387E-04   -0.63820E-04  8096   0.719E-01    0.247E-02
DAV:   7    -0.303408359528E+03    0.45214E-04   -0.13563E-04  6704   0.191E-01    0.130E-02
DAV:   8    -0.303408359407E+03    0.12044E-06   -0.12684E-05  4424   0.109E-01
   1 F= -.30340836E+03 E0= -.30340836E+03  d E =-.349739E-23
